# A pull to the peak of the stress for S1: ZrBClO3

Its self-consistent runs. A gap that is reported also takes in k-points off these meshes
| Program | Functional | Cutoff (eV) | Cell | Å³/atom | k-points | Energy (eV) | Band edges on its mesh (eV) | Pressure (GPa) | Largest force (eV/Å) |
| --- | --- | --- | --- | --- | --- | --- | --- | --- | --- |
| Our DFT code | r2scan+rvv10 | 500 | Zr4B4O12Cl4 | 14.959 | 16 | −28589.42215 | 3.8366 8.1069 | −0.046 | 0.0008 |
| Our DFT code | r2scan+rvv10 | 500 | Zr4B4O12Cl4 | 15.131 | 16 | −28589.41357 | 3.6990 7.9526 | −0.547 | 0.0011 |
| Our DFT code | r2scan+rvv10 | 500 | Zr4B4O12Cl4 | 15.084 | 16 | −28589.40526 | 3.7204 8.0076 | −1.145 | 0.0021 |
| Our DFT code | r2scan+rvv10 | 500 | Zr4B4O12Cl4 | 14.887 | 16 | −28589.42556 | 3.8897 8.1783 | −0.126 | 0.0007 |
| Our DFT code | r2scan+rvv10 | 500 | Zr4B4O12Cl4 | 14.899 | 16 | −28589.42563 | 3.8800 8.1661 | −0.144 | 0.0011 |
| Our DFT code | r2scan+rvv10 | 500 | Zr4B4O12Cl4 | 14.897 | 16 | −28589.42562 | 3.8815 8.1684 | −0.126 | 0.0014 |
| Our DFT code | r2scan+rvv10 | 500 | Zr4B4O12Cl4 | 14.898 | 16 | −28589.42562 | 3.8805 8.1668 | −0.138 | 0.0013 |
| Our DFT code | r2scan+rvv10 | 500 | Zr4B4O12Cl4 | 14.893 | 16 | −28589.35633 | 3.8927 8.1816 | −0.575 | 0.0018 |
| Our DFT code | r2scan+rvv10 | 500 | Zr4B4O12Cl4 | 14.897 | 16 | −28589.35754 | 3.8926 8.1751 | −0.449 | 0.0017 |
| Our DFT code | r2scan+rvv10 | 500 | Zr4B4O12Cl4 | 14.915 | 16 | −28589.35785 | 3.8788 8.1574 | −0.488 | 0.0018 |
| Our DFT code | r2scan+rvv10 | 500 | Zr4B4O12Cl4 | 14.940 | 16 | −28589.35807 | 3.8592 8.1343 | −0.563 | 0.0020 |
| Our DFT code | r2scan+rvv10 | 500 | Zr4B4O12Cl4 | 14.943 | 16 | −28589.35809 | 3.8562 8.1312 | −0.569 | 0.0014 |
| Our DFT code | r2scan+rvv10 | 500 | Zr4B4O12Cl4 | 14.970 | 16 | −28589.11798 | 3.8524 8.0956 | −1.611 | 0.0019 |
| Our DFT code | r2scan+rvv10 | 500 | Zr4B4O12Cl4 | 14.844 | 16 | −28589.11760 | 3.9540 8.2130 | −1.143 | 0.0024 |
| Our DFT code | r2scan+rvv10 | 500 | Zr4B4O12Cl4 | 14.919 | 16 | −28589.11892 | 3.8946 8.1414 | −1.376 | 0.0016 |
| Our DFT code | r2scan+rvv10 | 500 | Zr4B4O12Cl4 | 14.856 | 16 | −28588.66977 | 3.9575 8.1863 | −2.634 | 0.0037 |
| Our DFT code | r2scan+rvv10 | 500 | Zr4B4O12Cl4 | 14.828 | 16 | −28588.67132 | 3.9838 8.2102 | −2.381 | 0.0049 |
| Our DFT code | r2scan+rvv10 | 500 | Zr4B4O12Cl4 | 14.824 | 16 | −28588.67135 | 3.9878 8.2147 | −2.336 | 0.0089 |
| Our DFT code | r2scan+rvv10 | 500 | Zr4B4O12Cl4 | 14.689 | 16 | −28588.02580 | 4.1309 8.3301 | −3.465 | 0.0057 |
| Our DFT code | r2scan+rvv10 | 500 | Zr4B4O12Cl4 | 14.703 | 16 | −28588.03112 | 4.1170 8.3183 | −3.095 | 0.0078 |
| Our DFT code | r2scan+rvv10 | 500 | Zr4B4O12Cl4 | 14.703 | 16 | −28588.03125 | 4.1167 8.3181 | −3.005 | 0.0095 |
| Our DFT code | r2scan+rvv10 | 500 | Zr4B4O12Cl4 | 14.549 | 16 | −28587.42190 | 4.2809 8.4183 | −3.195 | 0.0097 |
| Our DFT code | r2scan+rvv10 | 500 | Zr4B4O12Cl4 | 14.646 | 16 | −28587.47216 | 4.2009 8.3553 | −2.140 | 0.0054 |
| Our DFT code | r2scan+rvv10 | 500 | Zr4B4O12Cl4 | 14.839 | 16 | −28587.49858 | 4.0559 8.2124 | −1.189 | 0.0075 |
| Our DFT code | r2scan+rvv10 | 500 | Zr4B4O12Cl4 | 14.972 | 16 | −28587.50262 | 3.9633 8.1086 | −1.026 | 0.0021 |
| Our DFT code | r2scan+rvv10 | 500 | Zr4B4O12Cl4 | 15.028 | 16 | −28587.50293 | 3.9250 8.0659 | −1.079 | 0.0119 |
| Our DFT code | r2scan+rvv10 | 500 | Zr4B4O12Cl4 | 15.009 | 16 | −28587.50291 | 3.9369 8.0809 | −1.098 | 0.0106 |
| Our DFT code | r2scan+rvv10 | 500 | Zr4B4O12Cl4 | 15.020 | 16 | −28587.50299 | 3.9285 8.0748 | −1.089 | 0.0099 |
| Our DFT code | r2scan+rvv10 | 500 | Zr4B4O12Cl4 | 15.084 | 16 | −28587.50279 | 3.8847 8.0247 | −1.183 | 0.0094 |
| Our DFT code | r2scan+rvv10 | 500 | Zr4B4O12Cl4 | 15.037 | 16 | −28587.50303 | 3.9167 8.0618 | −1.086 | 0.0075 |
| Our DFT code | r2scan+rvv10 | 500 | Zr4B4O12Cl4 | 15.049 | 16 | −28587.50305 | 3.9087 8.0528 | −1.090 | 0.0064 |
| Our DFT code | r2scan+rvv10 | 500 | Zr4B4O12Cl4 | 14.768 | 16 | −28588.36798 | 4.0352 8.2732 | −2.684 | 0.0096 |
| Our DFT code | r2scan+rvv10 | 500 | Zr4B4O12Cl4 | 14.768 | 16 | −28588.36824 | 4.0330 8.2754 | −2.792 | 0.0067 |
| Our DFT code | r2scan+rvv10 | 500 | Zr4B4O12Cl4 | 14.630 | 16 | −28587.70136 | 4.2054 8.3699 | −3.141 | 0.0095 |
| Our DFT code | r2scan+rvv10 | 500 | Zr4B4O12Cl4 | 14.669 | 16 | −28587.70807 | 4.1615 8.3435 | −2.750 | 0.0024 |
| Our DFT code | r2scan+rvv10 | 500 | Zr4B4O12Cl4 | 14.696 | 16 | −28587.70908 | 4.1416 8.3258 | −2.540 | 0.0036 |
| Our DFT code | r2scan+rvv10 | 500 | Zr4B4O12Cl4 | 14.736 | 16 | −28588.20200 | 4.0641 8.2940 | −2.915 | 0.0054 |
| Our DFT code | r2scan+rvv10 | 500 | Zr4B4O12Cl4 | 14.700 | 16 | −28587.86309 | 4.1313 8.3245 | −2.818 | 0.0034 |
| Our DFT code | r2scan+rvv10 | 500 | Zr4B4O12Cl4 | 14.691 | 16 | −28587.86328 | 4.1402 8.3325 | −2.862 | 0.0073 |
